# Thermal expansion and heat capacity: Dy3V3Pb2F32, polymorph F3

The nominal charges in Dy3V3Pb2F32 are Dy +3, V +5, Pb +4 and F -1.

Thermal expansion and heat capacity of polymorph F3, from harmonic phonons in the learned potential
Polymorph F3's values are those of ordering F3-1 (P1, 40 atoms) alone. It stands for 100% of the weight at 300 K, which is its own and that of any other orderings that weren't calculated and are assigned to it. It is periodic, so disorder among the sites isn't included.
| At 300 K | Value | Error bar | The bar covers |
| --- | --- | --- | --- |
| Volume expansion, first order (10⁻⁶/K) | 86.7 | ±14.5 | supercell, mesh and strain; the two theories; the potential against DFT |
| Volume expansion, quasi-harmonic over volume (10⁻⁶/K) | 74.8 | ±13.1 | the two theories; the fit's range; the potential against DFT |
| Grüneisen parameter, αBV/Cv | 0.72 | ±0.12 | supercell, mesh and strain; the two theories; the potential against DFT |
| Cp (J/(K mol of atoms)) | 20.88 | ±0.14 | supercell, mesh and strain; the expansion's bar |
| Vibrational entropy (J/(K mol of atoms)) | 25.03 | ±0.12 | supercell, mesh and strain; the potential against DFT |
| Static bulk modulus (GPa) | 21.0 | ±0.2 | supercell, mesh and strain; the potential against DFT |
| Bulk modulus, quasi-harmonic over volume (GPa) | 17.5 | ±0.8 | the fit's range; the potential against DFT |
| Cp (J/(g K)) | 0.502 | ±0.003 | supercell, mesh and strain; the expansion's bar |
| Debye temperature of the hot limit, from the mean square frequency (K) | 666 | not calculated | nothing |

Linear expansion of F3 at 300 K, to first order (10⁻⁶/K)
| Run | Along a | Along b | Along c | Least principal value | Middle | Greatest |
| --- | --- | --- | --- | --- | --- | --- |
| Main | 23.5 | 42.7 | 26.7 | 12.9 | 28.2 | 45.6 |
| Repeated with other settings | 25.3 | 45.2 | 30.6 | 13.8 | 32.0 | 48.8 |

Against temperature
| T (K) | Volume expansion, first order (10⁻⁶/K) | Volume expansion, quasi-harmonic over volume (10⁻⁶/K) | Cp, first order (J/(g K)) | Bulk modulus, quasi-harmonic over volume (GPa) |
| --- | --- | --- | --- | --- |
| 100 | 63.1 | 59.5 | 0.252 | 19.0 |
| 200 | 80.8 | 73.7 | 0.420 | 18.2 |
| 300 | 86.7 | 74.8 | 0.502 | 17.5 |
| 400 | 89.3 | 71.3 | 0.546 | 17.1 |
| 600 | 91.3 | 58.9 | 0.589 | 17.2 |

Sources of the error bar on the first-order volume expansion of F3, added in quadrature
| Source | Arithmetic | Change (10⁻⁶/K) |
| --- | --- | --- |
| supercell, mesh and strain | 94.60 − 86.73 | 7.87 |
| the two theories | 74.83 − 86.73 | −11.90 |
| the potential against DFT | 86.73 × (1.01²/0.99 − 1) | 2.64 |

Limits and warnings
No bar covers anharmonicity beyond the quasi-harmonic level or the functional's error. The test against DFT enters only as overall ratios of the forces in a fixed cell, and strains nothing, so the potential's error can be far over these bars, most of all in the bulk modulus.
With the force constants interpolated between the supercell's own wave vectors, F3 has imaginary modes down to 0.12i THz, which are left out of any sum that meets them. At q = (−1/14, 1/14, 1/7) in the conventional cell's reciprocal axes, interpolation gives 0.12i THz, and a supercell that holds that wave vector gives 0.26 THz. So that mode is an artefact of the interpolation.
In F3 44% of the rms force at 600 K isn't harmonic, so its values at that temperature and above are rough.
No separate long-range electric term is added to the phonons, so the splitting of longitudinal from transverse optical modes is missing at Γ and rough near it.
Values above room temperature assume that the phase survives.

Wall time and hardware
The relaxation and the phonons at rest, under strain and at each volume, with their tests, in the learned potential, for F3 (40 atoms in the cell): 47 s on one H100 and 20 CPU cores, both shared with up to five other calculations.
